# Charges and bonding: Ca2GaBr3O10, polymorph S6

Calculated with VASP (r²SCAN+rVV10, r²SCAN and HSE06).

The nominal charges in Ca2GaBr3O10 are Ca +2, Ga +1, Br +5 and O -2.

Charges and bonding of Ca2GaBr3O10 in polymorph S6
Structure: S6 (P1), 32 atoms
Spins: collinear, with opposed sublattices, the lowest order found in this cell; U − J: none
Method: Bader basins of the density in r²SCAN with rVV10, by critic2

Bader charges (e) and basin volumes (Å³), as each element's mean (± is the change with lighter settings and to HSE06, and at least 0.01)
Ca: +1.58 ± 0.01, nominal charge +2, volume 13.3, sites from +1.56 to +1.59
Ga: +1.76 ± 0.02, nominal charge +1, volume 10.0
Br: -0.71 ± 0.01, nominal charge +5, volume 38.5, sites from -0.78 to -0.57
O: -0.28 ± 0.01, nominal charge -2, volume 16.5, sites from -1.39 to +0.04
Nominal charges are assumed with the formula, for every polymorph alike, and need not be this structure's oxidation states

Hirshfeld charges (e), as each element's mean
Ca +0.29, Ga +0.44, Br -0.10, O -0.07

Least density on the line between neighbours (e/Å³), as a mean, with their mean distance and the ELF there
O–O: 3.73 at 1.21 Å, ELF 0.82
Ga–O: 0.81 at 1.85 Å, ELF 0.25
Ga–Br: 0.52 at 2.36 Å, ELF 0.40
Ca–O: 0.29 at 2.34 Å, ELF 0.09
Ca–Br: 0.13 at 3.02 Å, ELF 0.06
Ca–Ca: 0.03 at 4.01 Å, ELF 0.03

Range of the smooth density's electrostatic energy at the nuclei, among each element's sites (eV; not core levels: no exchange, correlation or one-centre terms)
Ca 0.16, Ga 0.02, Br 0.62, O 5.00

Moments of 0.1 μB or more, in spheres (radii O 0.55 Å; the spin outside is missed, so projected moments can be larger)
O +0.60, -0.58, +0.58, -0.58, -0.57, -0.58, -0.59, -0.58, -0.58, +0.57, -0.58, +0.58, +0.58, -0.58, +0.55, -0.58

Wall time and hardware
r²SCAN+rVV10, self-consistent (for the charges), in VASP at 600 eV, 32 atoms of S6 (P1), 8 k-points, 148 bands: 844 s on 16 CPU cores (AMD EPYC)
r²SCAN+rVV10, ELF of converged orbitals (for the charges), in VASP at 600 eV, 32 atoms of S6 (P1), 8 k-points, 148 bands: 13 s on 16 CPU cores (AMD EPYC)
r²SCAN, self-consistent (for the charges' error bars), in VASP at 500 eV, 32 atoms of S6 (P1), 4 k-points, 145 bands: 244 s on 16 CPU cores (AMD EPYC)
HSE06, self-consistent from converged r²SCAN orbitals (for the charges' error bars), in VASP at 500 eV, 32 atoms of S6 (P1), 4 k-points, 128 bands: 893 s on 16 CPU cores (AMD EPYC)
Bader basins in critic2, 32 atoms of S6 (P1), grid 96×144×250: 15.3 s with 16 CPU threads (AMD EPYC)
Hirshfeld charges in critic2, 32 atoms of S6 (P1), grid 96×144×250: 23.4 s with 16 CPU threads (AMD EPYC)
